# A search under pressure: Rb3Cu2SeBr3

DFT here is VASP in r²SCAN+rVV10.

S133 at 1 GPa, as DFT relaxed it:
Pc; a 29.900, b 5.736, c 5.666, α 90.0, β 90.9, γ 90.0
Rb 2a 0.549 0.250 0.070
Rb 2a 0.280 0.250 0.047
Rb 2a 0.683 0.250 0.081
Rb 2a 0.414 0.250 0.058
Rb 2a 0.817 0.258 0.091
Rb 2a 0.145 0.259 0.036
Cu 2a 0.937 0.879 0.733
Cu 2a 0.974 0.736 0.114
Cu 2a 0.921 0.459 0.894
Cu 2a 0.021 0.969 0.822
Se 2a 0.888 0.786 0.085
Se 2a 0.997 0.313 0.031
Br 2a 0.214 0.751 0.042
Br 2a 0.348 0.750 0.053
Br 2a 0.752 0.752 0.086
Br 2a 0.617 0.750 0.075
Br 2a 0.483 0.750 0.064
Br 2a 0.084 0.772 0.031
Rb has 8 Se/Br at 3.35–3.70 Å; Cu has 3 Se/Br at 2.38–2.58 Å; Cu–Cu contacts of 2.49 Å.

VASP's OSZICAR for S133 at 1 GPa, and the stress from its OUTCAR, to which the script adds a correction for the finite basis (the Pulay stress):
       N       E                     dE             d eps       ncg     rms          rms(c)
DAV:   1    -0.535904901340E+03   -0.53590E+03   -0.10359E-04  5092   0.254E-02    0.252E-01
DAV:   2    -0.535904898585E+03    0.27557E-05   -0.53272E-06  2920   0.297E-02    0.241E-01
DAV:   3    -0.535904915581E+03   -0.16996E-04   -0.70220E-05  4240   0.114E-01    0.499E-02
DAV:   4    -0.535904894875E+03    0.20706E-04   -0.29559E-05  3504   0.975E-02    0.221E-02
DAV:   5    -0.535904892540E+03    0.23353E-05   -0.68041E-06  2704   0.260E-02
   1 F= -.53590489E+03 E0= -.53590489E+03  d E =-.236315E-15
  in kB       7.14949     6.59504     6.97003     0.00000     0.00000     0.04614
  external pressure =        6.90 kB  Pullay stress =        0.00 kB

S129 at 1 GPa, as DFT relaxed it:
P1; a 5.670, b 5.727, c 30.010, α 90.1, β 90.4, γ 90.3
Rb 0.394 0.060 0.549
Rb 0.386 0.057 0.282
Rb 0.399 0.061 0.683
Rb 0.390 0.059 0.415
Rb 0.401 0.058 0.816
Rb 0.384 0.054 0.148
Rb 0.894 0.560 0.549
Rb 0.885 0.557 0.282
Rb 0.899 0.561 0.683
Rb 0.890 0.559 0.415
Rb 0.908 0.566 0.817
Rb 0.876 0.557 0.148
Cu 0.205 0.854 0.922
Cu 0.903 0.077 0.969
Cu 0.742 0.739 0.927
Cu 0.706 0.836 0.029
Cu 0.522 0.202 0.927
Cu 0.112 0.726 0.998
Cu 0.105 0.419 0.932
Cu 0.141 0.314 0.026
Se 0.894 0.080 0.887
Se 0.384 0.027 0.994
Se 0.416 0.551 0.885
Se 0.791 0.481 0.991
Br 0.884 0.057 0.216
Br 0.888 0.058 0.349
Br 0.900 0.063 0.750
Br 0.896 0.060 0.616
Br 0.892 0.059 0.483
Br 0.886 0.059 0.088
Br 0.382 0.556 0.215
Br 0.388 0.558 0.349
Br 0.402 0.561 0.750
Br 0.397 0.560 0.616
Br 0.392 0.559 0.482
Br 0.366 0.551 0.082
Rb has 8 Se/Br at 3.33–3.61 Å; Cu has 2 to 4 Se/Br at 2.29–2.84 Å; Cu–Cu contacts of 2.45–2.50 Å.

VASP's OSZICAR for S129 at 1 GPa, and the stress from its OUTCAR, to which the script adds a correction for the finite basis (the Pulay stress):
       N       E                     dE             d eps       ncg     rms          rms(c)
DAV:   1     0.260280630184E+04    0.26028E+04   -0.14148E+05  3880   0.162E+03
DAV:   2    -0.233289726310E+03   -0.28361E+04   -0.27192E+04  6008   0.405E+02
DAV:   3    -0.614134999278E+03   -0.38085E+03   -0.36002E+03  5112   0.168E+02
DAV:   4    -0.667268067209E+03   -0.53133E+02   -0.50634E+02  6928   0.622E+01
DAV:   5    -0.671696432336E+03   -0.44284E+01   -0.42574E+01  5408   0.156E+01
DAV:   6    -0.673028500845E+03   -0.13321E+01   -0.13152E+01  7720   0.573E+00    0.291E+02
DAV:   7    -0.535401570720E+03    0.13763E+03   -0.31957E+02  6112   0.708E+01    0.619E+01
DAV:   8    -0.541508077103E+03   -0.61065E+01   -0.53520E+01  5328   0.172E+01    0.659E+01
DAV:   9    -0.548328793278E+03   -0.68207E+01   -0.72387E+00  5368   0.212E+01    0.108E+02
DAV:  10    -0.537222327448E+03    0.11106E+02   -0.18227E+01  5120   0.350E+01    0.341E+01
DAV:  11    -0.536889817421E+03    0.33251E+00   -0.75953E+00  6616   0.917E+00    0.248E+01
DAV:  12    -0.536784012041E+03    0.10581E+00   -0.66293E-01  6184   0.280E+00    0.137E+01
DAV:  13    -0.536749838473E+03    0.34174E-01   -0.10287E-01  6856   0.692E-01    0.131E+01
DAV:  14    -0.536681340280E+03    0.68498E-01   -0.15878E-01  5968   0.391E+00    0.112E+01
DAV:  15    -0.536001674390E+03    0.67967E+00   -0.21633E+00  5784   0.872E+00    0.555E+01
DAV:  16    -0.535902823425E+03    0.98851E-01   -0.11483E+00  6008   0.496E+00    0.525E+01
DAV:  17    -0.535885510686E+03    0.17313E-01   -0.52094E-01  6504   0.308E+00    0.140E+01
DAV:  18    -0.535879687808E+03    0.58229E-02   -0.17253E-01  5200   0.345E+00    0.201E+01
DAV:  19    -0.535867551059E+03    0.12137E-01   -0.50494E-02  6040   0.128E+00    0.202E+01
DAV:  20    -0.535855191328E+03    0.12360E-01   -0.47027E-02  5464   0.127E+00    0.147E+01
DAV:  21    -0.535823512875E+03    0.31678E-01   -0.64488E-02  7000   0.196E+00    0.512E+00
DAV:  22    -0.535816324536E+03    0.71883E-02   -0.33247E-02  5936   0.126E+00    0.268E+00
DAV:  23    -0.535814761183E+03    0.15634E-02   -0.20441E-02  6776   0.740E-01    0.102E+00
DAV:  24    -0.535813663713E+03    0.10975E-02   -0.26942E-03  5808   0.339E-01    0.698E-01
DAV:  25    -0.535810512467E+03    0.31512E-02   -0.30361E-03  5120   0.483E-01    0.121E+00
DAV:  26    -0.535808105898E+03    0.24066E-02   -0.27180E-03  6264   0.476E-01    0.133E+00
DAV:  27    -0.535807308124E+03    0.79777E-03   -0.27504E-03  5944   0.255E-01    0.932E-01
DAV:  28    -0.535807720130E+03   -0.41201E-03   -0.10068E-03  4960   0.131E-01    0.108E+00
DAV:  29    -0.535807082597E+03    0.63753E-03   -0.13111E-04  5272   0.159E-01    0.738E-01
DAV:  30    -0.535805653663E+03    0.14289E-02   -0.89900E-04  6520   0.444E-01    0.302E-01
DAV:  31    -0.535804821222E+03    0.83244E-03   -0.13227E-03  5944   0.386E-01    0.248E-01
DAV:  32    -0.535804954258E+03   -0.13304E-03   -0.15162E-03  4768   0.887E-02    0.197E-01
DAV:  33    -0.535804915915E+03    0.38343E-04   -0.92624E-05  5000   0.448E-02    0.158E-01
DAV:  34    -0.535804876450E+03    0.39465E-04   -0.13532E-05  3056   0.413E-02    0.157E-01
DAV:  35    -0.535804876965E+03   -0.51512E-06   -0.49447E-05  4192   0.213E-02
   1 F= -.53580488E+03 E0= -.53580488E+03  d E =-.308879E-26
  in kB       7.09575     7.13046     7.23650     0.00573     0.00725    -0.03300
  external pressure =        7.15 kB  Pullay stress =        0.00 kB

S147 at 1 GPa, as DFT relaxed it:
Pc; a 29.776, b 5.721, c 5.688, α 90.0, β 90.5, γ 90.0
Rb 2a 0.443 0.250 0.087
Rb 2a 0.712 0.250 0.098
Rb 2a 0.308 0.250 0.082
Rb 2a 0.577 0.250 0.092
Rb 2a 0.174 0.255 0.077
Rb 2a 0.847 0.242 0.105
Cu 2a 0.058 0.544 0.751
Cu 2a 0.016 0.780 0.048
Cu 2a 0.063 0.129 0.914
Cu 2a 0.971 0.464 0.841
Se 2a 0.104 0.760 0.067
Se 2a 0.995 0.193 0.127
Br 2a 0.778 0.749 0.101
Br 2a 0.644 0.750 0.095
Br 2a 0.240 0.751 0.080
Br 2a 0.374 0.750 0.085
Br 2a 0.509 0.750 0.090
Br 2a 0.909 0.730 0.108
Rb has 8 Se/Br at 3.35–3.56 Å; Cu has 3 Se/Br at 2.36–2.61 Å; Cu–Cu contacts of 2.50–2.51 Å.

VASP's OSZICAR for S147 at 1 GPa, and the stress from its OUTCAR, to which the script adds a correction for the finite basis (the Pulay stress):
       N       E                     dE             d eps       ncg     rms          rms(c)
DAV:   1    -0.536571389265E+03   -0.53657E+03   -0.84038E+00  5520   0.342E+01    0.217E+01
DAV:   2    -0.536280150236E+03    0.29124E+00   -0.48577E+00  4968   0.131E+01    0.156E+01
DAV:   3    -0.536039368549E+03    0.24078E+00   -0.95749E-01  5312   0.663E+00    0.490E+00
DAV:   4    -0.535958474760E+03    0.80894E-01   -0.34958E-01  5416   0.421E+00    0.455E+00
DAV:   5    -0.535926906757E+03    0.31568E-01   -0.15898E-01  5560   0.280E+00    0.386E+00
DAV:   6    -0.535840049962E+03    0.86857E-01   -0.12419E-01  5672   0.276E+00    0.263E+00
DAV:   7    -0.535818973554E+03    0.21076E-01   -0.12846E-01  5232   0.197E+00    0.215E+00
DAV:   8    -0.535823092653E+03   -0.41191E-02   -0.50741E-02  4632   0.946E-01    0.632E-01
DAV:   9    -0.535821413976E+03    0.16787E-02   -0.64713E-03  6304   0.343E-01    0.102E+00
DAV:  10    -0.535819097447E+03    0.23165E-02   -0.36240E-03  4720   0.231E-01    0.147E+00
DAV:  11    -0.535816189596E+03    0.29079E-02   -0.37345E-03  5648   0.627E-01    0.369E-01
DAV:  12    -0.535816405873E+03   -0.21628E-03   -0.37401E-03  4880   0.169E-01    0.340E-01
DAV:  13    -0.535816432557E+03   -0.26684E-04   -0.41659E-04  5624   0.685E-02    0.414E-01
DAV:  14    -0.535816423309E+03    0.92486E-05   -0.16690E-05  3032   0.177E-02
   1 F= -.53581642E+03 E0= -.53581642E+03  d E =-.578883E-23
  in kB       7.81532     8.14045     8.13750     0.00000     0.00000     0.16428
  external pressure =        8.03 kB  Pullay stress =        0.00 kB

S1 at 1 GPa, as DFT relaxed it:
P21; a 4.687, b 6.728, c 35.753, α 90.0, β 91.8, γ 90.0
Rb 2a 0.212 0.978 0.398
Rb 2a 0.274 0.978 0.667
Rb 2a 0.710 0.476 0.199
Rb 2a 0.247 0.978 0.533
Rb 2a 0.897 0.471 0.873
Rb 2a 0.168 0.977 0.263
Cu 2a 0.280 0.506 0.067
Cu 2a 0.238 0.029 0.967
Cu 2a 0.297 0.363 0.002
Cu 2a 0.214 0.734 0.013
Se 2a 0.996 0.228 0.046
Se 2a 0.549 0.808 0.060
Br 2a 0.783 0.977 0.734
Br 2a 0.761 0.978 0.600
Br 2a 0.207 0.474 0.134
Br 2a 0.730 0.978 0.466
Br 2a 0.309 0.477 0.669
Br 2a 0.638 0.976 0.195
Rb has 6 or 7 Se/Br at 3.26–3.64 Å; Cu has 2 or 3 Se/Br at 2.31–2.44 Å; Cu–Cu contacts of 2.47 Å.

VASP's OSZICAR for S1 at 1 GPa, and the stress from its OUTCAR, to which the script adds a correction for the finite basis (the Pulay stress):
       N       E                     dE             d eps       ncg     rms          rms(c)
DAV:   1    -0.536474795763E+03   -0.53647E+03   -0.20523E-04  5112   0.698E-02    0.148E-01
DAV:   2    -0.536474792334E+03    0.34292E-05   -0.12316E-05  2664   0.413E-02    0.134E-01
DAV:   3    -0.536474797252E+03   -0.49174E-05   -0.26656E-05  3336   0.985E-02    0.906E-02
DAV:   4    -0.536474806149E+03   -0.88974E-05   -0.43626E-05  3432   0.299E-02    0.400E-02
DAV:   5    -0.536474792831E+03    0.13318E-04   -0.33708E-05  3344   0.101E-01    0.184E-02
DAV:   6    -0.536474793360E+03   -0.52845E-06   -0.72282E-06  2256   0.328E-02
   1 F= -.53647479E+03 E0= -.53647479E+03  d E =-.192567E-21
  in kB       8.11750     7.65322     9.11340     0.00000     0.00000    -0.04455
  external pressure =        8.29 kB  Pullay stress =        0.00 kB

Cu3Se2 at 1 GPa, as DFT relaxed it:
P-421m; a 6.270, b 6.270, c 4.295, α 90.0, β 90.0, γ 90.0
Cu 2b 0.000 0.000 0.500
Cu 4e 0.355 0.855 0.264
Se 4e 0.231 0.731 0.768
Cu has 4 Se at 2.39–2.50 Å.

VASP's OSZICAR for Cu3Se2 at 1 GPa, and the stress from its OUTCAR, to which the script adds a correction for the finite basis (the Pulay stress):
       N       E                     dE             d eps       ncg     rms          rms(c)
DAV:   1     0.889159873729E+03    0.88916E+03   -0.47362E+04 12000   0.177E+03
DAV:   2    -0.674434962250E+02   -0.95660E+03   -0.90264E+03 12752   0.505E+02
DAV:   3    -0.142044347630E+03   -0.74601E+02   -0.70011E+02 16008   0.156E+02
DAV:   4    -0.147968106695E+03   -0.59238E+01   -0.58419E+01 19136   0.492E+01
DAV:   5    -0.148143112313E+03   -0.17501E+00   -0.17444E+00 16116   0.722E+00
DAV:   6    -0.148149691462E+03   -0.65791E-02   -0.65740E-02 19648   0.128E+00    0.239E+01
DAV:   7    -0.121653893821E+03    0.26496E+02   -0.60880E+01 13576   0.920E+01    0.247E+01
DAV:   8    -0.121918439025E+03   -0.26455E+00   -0.52820E+00 17280   0.245E+01    0.158E+01
DAV:   9    -0.121842233342E+03    0.76206E-01   -0.18865E+00 15336   0.181E+01    0.464E+00
DAV:  10    -0.121813221913E+03    0.29011E-01   -0.18975E-01 17208   0.313E+00    0.248E+00
DAV:  11    -0.121795162313E+03    0.18060E-01   -0.31193E-01 19968   0.697E+00    0.887E-01
DAV:  12    -0.121796719983E+03   -0.15577E-02   -0.45035E-02 15456   0.194E+00    0.567E-01
DAV:  13    -0.121788862989E+03    0.78570E-02   -0.25837E-02 18896   0.209E+00    0.314E-01
DAV:  14    -0.121789174617E+03   -0.31163E-03   -0.75083E-03 15128   0.429E-01    0.198E-01
DAV:  15    -0.121789320484E+03   -0.14587E-03   -0.13637E-03 17344   0.360E-01    0.109E-01
DAV:  16    -0.121789372345E+03   -0.51861E-04   -0.11479E-04 17140   0.104E-01    0.634E-02
DAV:  17    -0.121789384764E+03   -0.12419E-04   -0.63872E-05 16152   0.102E-01    0.204E-02
DAV:  18    -0.121789398848E+03   -0.14083E-04   -0.22956E-05 13780   0.390E-02    0.242E-02
DAV:  19    -0.121789405882E+03   -0.70348E-05   -0.85871E-06  8396   0.305E-02    0.214E-02
DAV:  20    -0.121789410087E+03   -0.42048E-05   -0.16272E-05 12352   0.296E-02    0.131E-02
DAV:  21    -0.121789413722E+03   -0.36347E-05   -0.89205E-06  8584   0.246E-02    0.930E-03
DAV:  22    -0.121789416711E+03   -0.29891E-05   -0.78266E-06  8660   0.208E-02
   1 F= -.12178942E+03 E0= -.12176524E+03  d E =-.483562E-01  mag=     0.5397
  in kB       0.81892     0.81892     2.53249    -0.00000    -0.00000     0.00000
  external pressure =        1.39 kB  Pullay stress =        0.00 kB

Cu at 1 GPa, as DFT relaxed it:
Fm-3m; a 3.554, b 3.554, c 3.554, α 90.0, β 90.0, γ 90.0
Cu 4a 0.000 0.000 0.000
Cu has 12 neighbours at 2.51 Å.

VASP's OSZICAR for Cu at 1 GPa, and the stress from its OUTCAR, to which the script adds a correction for the finite basis (the Pulay stress):
       N       E                     dE             d eps       ncg     rms          rms(c)
DAV:   1    -0.106239671511E+02   -0.10624E+02   -0.65625E-01  6016   0.849E+00    0.318E+00
DAV:   2    -0.105704862351E+02    0.53481E-01   -0.98250E-01  7188   0.108E+01    0.162E+00
DAV:   3    -0.105462590600E+02    0.24227E-01   -0.16333E-01  7236   0.411E+00    0.102E-01
DAV:   4    -0.105467783821E+02   -0.51932E-03   -0.15554E-03  7116   0.241E-01    0.498E-02
DAV:   5    -0.105467915558E+02   -0.13174E-04   -0.20214E-05  6560   0.562E-02    0.257E-02
DAV:   6    -0.105467823565E+02    0.91993E-05   -0.42910E-05  7184   0.556E-02    0.342E-03
DAV:   7    -0.105467826634E+02   -0.30688E-06   -0.73389E-07  6856   0.802E-03    0.200E-03
DAV:   8    -0.105467827237E+02   -0.60270E-07   -0.16866E-08  3932   0.969E-04
   1 F= -.10546783E+02 E0= -.10546030E+02  d E =-.150479E-02
  in kB      -5.69194    -5.69194    -5.69194     0.00000     0.00000    -0.00000
  external pressure =       -5.69 kB  Pullay stress =        0.00 kB

RbBr at 1 GPa, as DFT relaxed it:
Pm-3m; a 4.023, b 4.023, c 4.023, α 90.0, β 90.0, γ 90.0
Rb 1b 0.500 0.500 0.500
Br 1a 0.000 0.000 0.000
Rb has 8 Br at 3.48 Å.

VASP's OSZICAR for RbBr at 1 GPa, and the stress from its OUTCAR, to which the script adds a correction for the finite basis (the Pulay stress):
       N       E                     dE             d eps       ncg     rms          rms(c)
DAV:   1    -0.328967547763E+02   -0.32897E+02   -0.42177E-01  1312   0.232E+00    0.599E+00
DAV:   2    -0.328945491994E+02    0.22056E-02   -0.30077E-02  1936   0.589E-01    0.336E+00
DAV:   3    -0.328944610678E+02    0.88132E-04   -0.15952E-02  1904   0.360E-01    0.437E+00
DAV:   4    -0.328938912164E+02    0.56985E-03   -0.24987E-03  1952   0.142E-01    0.895E-01
DAV:   5    -0.328940408639E+02   -0.14965E-03   -0.52161E-04  1936   0.823E-02    0.150E+00
DAV:   6    -0.328939869471E+02    0.53917E-04   -0.24939E-04  1952   0.357E-02    0.782E-02
DAV:   7    -0.328939893508E+02   -0.24037E-05   -0.23406E-06  1760   0.735E-03    0.513E-02
DAV:   8    -0.328939894153E+02   -0.64530E-07   -0.88908E-07  1936   0.437E-03
   1 F= -.32893989E+02 E0= -.32893989E+02  d E =-.277855E-45
  in kB       9.24797     9.24797     9.24797    -0.00000     0.00000     0.00000
  external pressure =        9.25 kB  Pullay stress =        0.00 kB
